# A search for the easiest sulfiding for S2: La2Cr5O18

Its self-consistent runs, the preliminary ones and those for corrections included. Energies and band edges depend on the cutoff and k-points, and different programs and functionals share no zero
| Program | Functional | Cutoff (eV) | Cell | Å³/atom | k-points | Energy (eV) | Pressure (GPa) | Largest force (eV/Å) |
| --- | --- | --- | --- | --- | --- | --- | --- | --- |
| VASP | r2scan+rvv10 (spin) | 500 | O8 | 12.975 | 12 | −45.84282 |  | 0.6843 |
| VASP | r2scan+rvv10 (spin) | 600 | O8 | 16.454 | 12 | −46.56325 | 0.070 | 0.0352 |
| VASP | r2scan+rvv10 (spin) | 600 | O8 | 16.393 | 9 | −46.56359 | 0.007 | 0.0042 |
| VASP | r2scan+rvv10 | 500 | O8 | 16.393 | 9 | −40.87265 |  | 0.2181 |
| VASP | r2scan+rvv10 (spin) | 500 | O8 | 16.393 | 9 | −46.54343 |  | 0.1065 |
| VASP | r2scan+rvv10 (spin) | 500 | O8 | 16.393 | 9 | −46.54144 |  | 0.0978 |
| VASP | r2scan+rvv10 (spin) | 500 | O16 | 16.393 | 9 | −93.06972 |  | 0.0945 |
| VASP | r2scan+rvv10 (spin) | 500 | O16 | 16.393 | 10 | −93.08538 |  | 0.0902 |
| VASP | r2scan+rvv10 (spin) | 600 | O8 | 16.393 | 26 | −46.56325 | −0.108 | 0.0045 |
| VASP | r2scan+rvv10 (spin) | 500 | O8 | 12.975 | 24 | −45.84319 |  | 0.6848 |
| VASP | r2scan+rvv10 (spin) | 500 | O8 | 12.975 | 24 | −46.15198 |  | 0.6853 |
| VASP | r2scan+rvv10 (spin) | 500 | O16 | 12.975 | 22 | −92.15458 |  | 0.7489 |
| VASP | r2scan+rvv10 (spin) | 500 | Cr2O4 | 9.446 | 15 | −69.44684 |  | 0.5802 |
| VASP | r2scan+rvv10 (spin) | 600 | Cr2O4 | 9.347 | 24 | −69.55404 | 0.159 | 0.0104 |
| VASP | r2scan+rvv10 | 500 | Cr2O4 | 9.347 | 36 | −67.06453 |  | 0.4733 |
| VASP | r2scan+rvv10 (spin) | 500 | Cr2O4 | 9.347 | 36 | −69.50842 |  | 0.0402 |
| VASP | r2scan+rvv10 (spin) | 500 | Cr2O4 | 9.347 | 36 | −69.07031 |  | 0.0189 |
| VASP | r2scan+rvv10 (spin) | 500 | Cr4O8 | 9.347 | 27 | −138.33828 |  | 0.5509 |
| VASP | r2scan+rvv10 (spin) | 500 | Cr2O4 | 9.347 | 36 | −69.50250 |  | 0.0164 |
| VASP | r2scan+rvv10 (spin) | 500 | Cr4O8 | 9.347 | 28 | −138.38355 |  | 0.1858 |
| VASP | r2scan+rvv10 (spin) | 500 | Cr4O8 | 9.347 | 20 | −138.32255 |  | 0.5491 |
| VASP | r2scan+rvv10 (spin) | 500 | Cr2O4 | 10.667 | 33 | −68.79815 |  | 0.2760 |
| VASP | r2scan+rvv10 (spin) | 500 | Cr2O4 | 10.667 | 33 | −68.33418 |  | 0.6252 |
| VASP | r2scan+rvv10 (spin) | 500 | Cr4O8 | 10.667 | 18 | −136.88034 |  | 0.5671 |
| VASP | r2scan+rvv10 (spin) | 600 | Cr4O8 | 9.329 | 15 | −138.52762 | 0.013 | 0.0085 |
| VASP | r2scan+rvv10 (spin) | 600 | Cr2O4 | 9.347 | 90 | −69.55144 | 0.165 | 0.0389 |
| VASP | r2scan+rvv10 (spin) | 600 | Cr4O8 | 9.329 | 50 | −138.52613 | 0.019 | 0.0126 |
| VASP | r2scan+rvv10 (spin) | 500 | La4Cr2O12 | 14.199 | 9 | −274.66912 |  | 0.3532 |
| VASP | r2scan+rvv10 | 600 | La4Cr2O12 | 14.051 | 7 | −274.71534 | 0.109 | 0.0179 |
| VASP | r2scan+rvv10 | 600 | La4Cr2O12 | 14.051 | 35 | −274.71527 | 0.309 | 0.0174 |
| VASP | r2scan+rvv10 (spin) | 500 | Cr2O4 | 9.441 | 15 | −69.49959 |  | 0.0066 |
| VASP | r2scan+rvv10 (spin) | 600 | Cr2O4 | 9.351 | 24 | −69.55397 | 0.070 | 0.0089 |
| VASP | r2scan+rvv10 | 500 | Cr2O4 | 9.351 | 36 | −67.06225 |  | 0.4787 |
| VASP | r2scan+rvv10 (spin) | 500 | Cr2O4 | 9.351 | 36 | −69.50835 |  | 0.0331 |
| VASP | r2scan+rvv10 (spin) | 500 | Cr2O4 | 9.351 | 36 | −69.07006 |  | 0.0234 |
| VASP | r2scan+rvv10 (spin) | 500 | Cr4O8 | 9.351 | 18 | −138.33702 |  | 0.5544 |
| VASP | r2scan+rvv10 (spin) | 500 | Cr2O4 | 9.351 | 36 | −69.50260 |  | 0.0087 |
| VASP | r2scan+rvv10 (spin) | 500 | Cr4O8 | 9.351 | 28 | −138.38333 |  | 0.1787 |
| VASP | r2scan+rvv10 (spin) | 500 | Cr4O8 | 9.351 | 20 | −138.32241 |  | 0.5362 |
| VASP | r2scan+rvv10 (spin) | 500 | Cr2O4 | 10.671 | 33 | −68.79477 |  | 0.2729 |
| VASP | r2scan+rvv10 (spin) | 500 | Cr2O4 | 10.671 | 33 | −68.33126 |  | 0.6326 |
| VASP | r2scan+rvv10 (spin) | 500 | Cr4O8 | 10.671 | 18 | −136.87305 |  | 0.5642 |
| VASP | r2scan+rvv10 (spin) | 600 | Cr2O4 | 9.351 | 90 | −69.55148 | 0.059 | 0.0321 |
| VASP | r2scan+rvv10 (spin) | 500 | La2Cr2O8 | 15.032 | 6 | −171.89046 |  | 0.1850 |
| VASP | r2scan+rvv10 (spin) | 600 | La2Cr2O8 | 14.815 | 6 | −171.94965 | 0.084 | 0.0098 |
| VASP | r2scan+rvv10 (spin) | 600 | La2Cr2O8 | 14.815 | 22 | −171.95066 | 0.092 | 0.0097 |
| VASP | r2scan+rvv10 | 500 | La2Cr2O8 | 14.815 | 9 | −171.14293 |  | 0.2483 |
| VASP | r2scan+rvv10 (spin) | 500 | La2Cr2O8 | 14.815 | 9 | −171.91254 |  | 0.0075 |
| VASP | r2scan+rvv10 (spin) | 500 | La2Cr2O8 | 14.815 | 9 | −171.93600 |  | 0.0214 |
| VASP | r2scan+rvv10 (spin) | 500 | La4Cr4O16 | 14.815 | 14 | −343.83373 |  | 0.0179 |
| VASP | r2scan+rvv10 (spin) | 500 | La2Cr2O8 | 14.815 | 13 | −171.90978 |  | 0.0078 |
| VASP | r2scan+rvv10 (spin) | 500 | La2Cr2O8 | 16.906 | 13 | −170.45986 |  | 1.6157 |
| VASP | r2scan+rvv10 (spin) | 500 | La2Cr2O8 | 16.906 | 13 | −170.40031 |  | 1.5952 |
| VASP | r2scan+rvv10 (spin) | 500 | La4Cr4O16 | 16.906 | 14 | −341.03152 |  | 1.6682 |
| VASP | r2scan+rvv10 (spin) | 600 | La2Cr2O8 | 14.815 | 18 | −171.97441 | 0.001 | 0.0178 |
| VASP | r2scan+rvv10 | 600 | S1H2 | 650.000 | 1 | −14.82476 | −0.001 | 0.0001 |
| VASP | r2scan+rvv10 | 600 | S1H2 | 650.000 | 1 | −14.82476 | −0.001 | 0.0002 |
| VASP | r2scan+rvv10 | 600 | O1H2 | 650.000 | 1 | −15.06426 | −0.002 | 0.0012 |
| VASP | r2scan+rvv10 (spin) | 500 | La4S6O24 | 14.798 | 4 | −382.91362 |  | 0.1985 |
| VASP | r2scan+rvv10 | 600 | La4S6O24 | 14.488 | 4 | −383.10698 | −0.080 | 0.0271 |
| VASP | r2scan+rvv10 | 600 | La4S6O24 | 14.488 | 14 | −383.10699 | −0.071 | 0.0264 |
| VASP | r2scan+rvv10 (spin) | 500 | La4S2O12 | 13.651 | 9 | −256.08603 |  | 0.1366 |
| VASP | r2scan+rvv10 | 600 | La4S2O12 | 13.574 | 7 | −256.12741 | −0.023 | 0.0125 |
| VASP | r2scan+rvv10 | 600 | La4S2O12 | 13.574 | 35 | −256.12751 | 0.044 | 0.0102 |
| VASP | r2scan+rvv10 (spin) | 500 | Cr2O4 | 9.461 | 24 | −69.47463 |  | 0.1283 |
| VASP | r2scan+rvv10 (spin) | 600 | Cr2O4 | 9.354 | 35 | −69.55399 | −0.039 | 0.0063 |
| VASP | r2scan+rvv10 | 500 | Cr2O4 | 9.354 | 54 | −67.06571 |  | 0.4992 |
| VASP | r2scan+rvv10 (spin) | 500 | Cr2O4 | 9.354 | 54 | −69.51106 |  | 0.0340 |
| VASP | r2scan+rvv10 (spin) | 500 | Cr2O4 | 9.354 | 54 | −69.06635 |  | 0.0327 |
| VASP | r2scan+rvv10 (spin) | 500 | Cr4O8 | 9.354 | 27 | −138.34040 |  | 0.5396 |
| VASP | r2scan+rvv10 (spin) | 500 | Cr2O4 | 9.354 | 54 | −69.50243 |  | 0.0241 |
| VASP | r2scan+rvv10 (spin) | 500 | Cr4O8 | 9.354 | 35 | −138.38246 |  | 0.1920 |
| VASP | r2scan+rvv10 (spin) | 500 | Cr2O4 | 9.354 | 56 | −69.50778 |  | 0.0486 |
| VASP | r2scan+rvv10 (spin) | 500 | Cr4O8 | 9.354 | 30 | −138.32632 |  | 0.5344 |
| VASP | r2scan+rvv10 (spin) | 500 | Cr2O4 | 10.674 | 48 | −68.79099 |  | 0.2787 |
| VASP | r2scan+rvv10 (spin) | 500 | Cr2O4 | 10.674 | 48 | −68.32616 |  | 0.6172 |
| VASP | r2scan+rvv10 (spin) | 500 | Cr4O8 | 10.674 | 26 | −136.86800 |  | 0.5656 |
| VASP | r2scan+rvv10 (spin) | 600 | Cr4O8 | 9.326 | 20 | −138.52359 | 0.123 | 0.0120 |
| VASP | r2scan+rvv10 (spin) | 600 | Cr2O4 | 9.354 | 144 | −69.55137 | −0.036 | 0.0465 |
| VASP | r2scan+rvv10 (spin) | 600 | Cr4O8 | 9.326 | 80 | −138.52582 | 0.092 | 0.0137 |
